# A search for the voltage window for F1-1: K2Rb2AgHgAs6S18

Its self-consistent runs, the preliminary ones and those for corrections included. Energies and band edges depend on the cutoff and k-points, and different programs and functionals share no zero
| Program | Functional | Cutoff (eV) | Cell | Å³/atom | k-points | Energy (eV) | Pressure (GPa) | Largest force (eV/Å) |
| --- | --- | --- | --- | --- | --- | --- | --- | --- |
| VASP | r2scan+rvv10 (spin) | 500 | As8S12 | 26.136 | 6 | −211.59568 |  | 0.0709 |
| VASP | r2scan+rvv10 | 600 | As8S12 | 23.637 | 4 | −211.76065 | 0.006 | 0.0244 |
| VASP | r2scan+rvv10 | 600 | As8S12 | 23.519 | 5 | −211.80854 | −0.007 | 0.0066 |
| VASP | r2scan+rvv10 | 600 | As8S12 | 23.519 | 20 | −211.80899 | 0.052 | 0.0369 |
| VASP | r2scan+rvv10 (spin) | 500 | Hg3S3 | 25.115 | 7 | −170.94647 |  | 0.0674 |
| VASP | r2scan+rvv10 | 600 | Hg3S3 | 23.962 | 7 | −170.99337 | 0.068 | 0.0018 |
| VASP | r2scan+rvv10 | 600 | Hg3S3 | 23.962 | 28 | −171.01184 | 0.075 | 0.0228 |
| VASP | r2scan+rvv10 (spin) | 500 | Rb2As2S6 | 28.614 | 9 | −113.69301 |  | 0.1272 |
| VASP | r2scan+rvv10 | 600 | Rb2As2S6 | 27.460 | 8 | −113.73956 | 0.012 | 0.0225 |
| VASP | r2scan+rvv10 | 600 | Rb2As2S6 | 27.460 | 26 | −113.73979 | 0.043 | 0.0230 |
| VASP | r2scan+rvv10 (spin) | 500 | K2As2S6 | 27.230 | 9 | −98.10953 |  | 0.1122 |
| VASP | r2scan+rvv10 | 600 | K2As2S6 | 25.953 | 7 | −98.15099 | 0.064 | 0.0194 |
| VASP | r2scan+rvv10 | 600 | K2As2S6 | 25.953 | 30 | −98.16783 | 0.104 | 0.0460 |
| VASP | r2scan+rvv10 (spin) | 500 | Rb8Ag4As12S24 | 28.082 | 3 | −589.86601 |  | 0.1199 |
| VASP | r2scan+rvv10 | 600 | Rb8Ag4As12S24 | 26.304 | 3 | −590.27445 | 0.005 | 0.0141 |
| VASP | r2scan+rvv10 | 600 | Rb8Ag4As12S24 | 26.304 | 8 | −590.27213 | 0.047 | 0.0214 |
| VASP | r2scan+rvv10 (spin) | 500 | K12As4S16 | 28.518 | 5 | −313.98869 |  | 0.2774 |
| VASP | r2scan+rvv10 | 600 | K12As4S16 | 27.470 | 4 | −314.13329 | −0.012 | 0.0059 |
| VASP | r2scan+rvv10 | 600 | K12As4S16 | 27.470 | 12 | −314.14429 | 0.042 | 0.0104 |
| VASP | r2scan+rvv10 (spin) | 500 | K4As4S8 | 29.106 | 6 | −164.90708 |  | 0.1170 |
| VASP | r2scan+rvv10 | 600 | K4As4S8 | 27.188 | 4 | −165.02919 | −0.017 | 0.0081 |
| VASP | r2scan+rvv10 | 600 | K4As4S8 | 27.188 | 16 | −165.02713 | 0.035 | 0.0119 |
| VASP | r2scan+rvv10 (spin) | 500 | Rb4Ag8As12S24 | 25.592 | 3 | −591.51193 |  | 0.1480 |
| VASP | r2scan+rvv10 | 600 | Rb4Ag8As12S24 | 24.247 | 3 | −591.95483 | −0.012 | 0.0077 |
| VASP | r2scan+rvv10 | 600 | Rb4Ag8As12S24 | 24.247 | 9 | −591.95481 | 0.016 | 0.0201 |
